# A search for the first reaction for S1: Ga3CoCl6

Its self-consistent runs, the preliminary ones and those for corrections included. Energies and band edges depend on the cutoff and k-points, and different programs and functionals share no zero
| Program | Functional | Cutoff (eV) | Cell | Å³/atom | k-points | Energy (eV) | Pressure (GPa) | Largest force (eV/Å) |
| --- | --- | --- | --- | --- | --- | --- | --- | --- |
| VASP | r2scan+rvv10 (spin) | 500 | Ga2Cl4 | 33.356 | 13 | −52.08008 |  | 0.0808 |
| VASP | r2scan+rvv10 | 600 | Ga2Cl4 | 26.085 | 14 | −52.34319 | 0.002 | 0.0257 |
| VASP | r2scan+rvv10 | 600 | Ga2Cl4 | 26.052 | 14 | −52.34869 | −0.006 | 0.0055 |
| VASP | r2scan+rvv10 | 600 | Ga2Cl4 | 26.052 | 74 | −52.34898 | 0.060 | 0.0069 |
| VASP | r2scan+rvv10 (spin) | 500 | Ga8Cl16 | 28.628 | 6 | −208.41848 |  | 0.0902 |
| VASP | r2scan+rvv10 | 600 | Ga8Cl16 | 26.323 | 5 | −208.68210 | −0.039 | 0.0058 |
| VASP | r2scan+rvv10 | 600 | Ga8Cl16 | 26.323 | 16 | −208.68247 | 0.005 | 0.0064 |
| VASP | r2scan+rvv10 (spin) | 500 | Ca10F5 | 28.522 | 6 | −161.09037 |  | 0.1512 |
| VASP | r2scan+rvv10 (spin) | 600 | Ca10F5 | 28.142 | 13 | −161.16098 | 0.005 | 0.0222 |
| VASP | r2scan+rvv10 | 500 | Ca10F5 | 28.142 | 21 | −160.84770 |  | 0.0878 |
| VASP | r2scan+rvv10 (spin) | 500 | Ca10F5 | 28.142 | 21 | −161.13118 |  | 0.0377 |
| VASP | r2scan+rvv10 (spin) | 600 | Ca10F5 | 28.142 | 36 | −161.15315 | −0.012 | 0.0390 |
| VASP | r2scan+rvv10 (spin) | 500 | Ca2F6 | 11.819 | 18 | −65.28829 |  | 0.0969 |
| VASP | r2scan+rvv10 (spin) | 600 | Ca2F6 | 11.754 | 32 | −65.27925 | −0.020 | 0.0066 |
| VASP | r2scan+rvv10 | 500 | Ca2F6 | 11.754 | 48 | −65.31796 |  | 0.0132 |
| VASP | r2scan+rvv10 (spin) | 500 | Ca2F6 | 11.754 | 48 | −65.28390 |  | 0.0110 |
| VASP | r2scan+rvv10 (spin) | 500 | Ca2F6 | 11.754 | 48 | −65.28541 |  | 0.0081 |
| VASP | r2scan+rvv10 (spin) | 500 | Ca2F6 | 11.754 | 48 | −65.31796 |  | 0.0141 |
| VASP | r2scan+rvv10 (spin) | 500 | Ca4F12 | 11.754 | 42 | −130.63603 |  | 0.0121 |
| VASP | r2scan+rvv10 (spin) | 500 | Ca2F6 | 11.754 | 53 | −65.28646 |  | 0.0108 |
| VASP | r2scan+rvv10 (spin) | 500 | Ca4F12 | 11.754 | 28 | −130.64431 |  | 0.0169 |
| VASP | r2scan+rvv10 | 600 | Ca2F6 | 11.754 | 138 | −65.28955 | −0.586 | 0.0094 |
| VASP | r2scan+rvv10 (spin) | 500 | Ca1F2 | 13.533 | 10 | −30.16720 |  | 0.0000 |
| VASP | r2scan+rvv10 | 600 | Ca1F2 | 13.219 | 8 | −30.17696 | 0.033 | 0.0000 |
| VASP | r2scan+rvv10 | 600 | Ca1F2 | 13.219 | 29 | −30.17706 | 0.017 | 0.0000 |
| VASP | r2scan+rvv10 (spin) | 500 | Ca4F8 | 12.305 | 12 | −120.42224 |  | 0.0464 |
| VASP | r2scan+rvv10 | 600 | Ca4F8 | 12.062 | 10 | −120.42164 | −0.067 | 0.0078 |
| VASP | r2scan+rvv10 | 600 | Ca4F8 | 12.062 | 36 | −120.42181 | −0.010 | 0.0057 |
| VASP | r2scan+rvv10 (spin) | 500 | Ca2F4 | 15.940 | 12 | −59.77253 |  | 0.0643 |
| VASP | r2scan+rvv10 | 600 | Ca2F4 | 15.615 | 9 | −59.76114 | 0.025 | 0.0021 |
| VASP | r2scan+rvv10 | 600 | Ca2F4 | 15.615 | 33 | −59.76117 | −0.000 | 0.0021 |
| VASP | r2scan+rvv10 (spin) | 500 | Ga1Co1 | 11.534 | 19 | −25.26483 |  | 0.0000 |
| VASP | r2scan+rvv10 (spin) | 600 | Ga1Co1 | 11.468 | 40 | −25.27892 | 0.056 | 0.0000 |
| VASP | r2scan+rvv10 | 500 | Ga1Co1 | 11.468 | 84 | −25.22951 |  | 0.0000 |
| VASP | r2scan+rvv10 (spin) | 500 | Ga1Co1 | 11.468 | 84 | −25.24813 |  | 0.0000 |
| VASP | r2scan+rvv10 (spin) | 500 | Ga2Co2 | 11.468 | 45 | −50.45326 |  | 0.0000 |
| VASP | r2scan+rvv10 (spin) | 500 | Ga1Co1 | 11.468 | 85 | −25.24669 |  | 0.0000 |
| VASP | r2scan+rvv10 (spin) | 500 | Ga2Co2 | 11.468 | 115 | −50.55526 |  | 0.0000 |
| VASP | r2scan+rvv10 (spin) | 500 | Ga2Co2 | 11.468 | 115 | −50.53357 |  | 0.0000 |
| VASP | r2scan+rvv10 (spin) | 500 | Ga4Co4 | 11.468 | 60 | −100.88664 |  | 0.1151 |
| VASP | r2scan+rvv10 (spin) | 600 | Ga2Co2 | 11.513 | 30 | −50.63552 | −0.020 | 0.0000 |
| VASP | r2scan+rvv10 (spin) | 600 | Ga2Co2 | 11.513 | 224 | −50.64525 | 0.157 | 0.0000 |
| VASP | r2scan+rvv10 (spin) | 500 | Ga2F6 | 11.514 | 13 | −62.15335 |  | 0.0467 |
| VASP | r2scan+rvv10 | 600 | Ga2F6 | 11.168 | 10 | −62.16987 | −0.005 | 0.0019 |
| VASP | r2scan+rvv10 | 600 | Ga2F6 | 11.168 | 32 | −62.17034 | −0.068 | 0.0022 |
| VASP | r2scan+rvv10 (spin) | 500 | Ca2Ga4Cl16 | 28.580 | 5 | −197.88498 |  | 0.0249 |
| VASP | r2scan+rvv10 | 600 | Ca2Ga4Cl16 | 26.173 | 5 | −198.10978 | 0.037 | 0.0098 |
| VASP | r2scan+rvv10 | 600 | Ca2Ga4Cl16 | 26.023 | 5 | −198.11200 | −0.004 | 0.0040 |
| VASP | r2scan+rvv10 | 600 | Ca2Ga4Cl16 | 26.023 | 15 | −198.11294 | 0.062 | 0.0040 |
| VASP | r2scan+rvv10 (spin) | 500 | Co1Cl2 | 23.249 | 10 | −28.51594 |  | 0.0247 |
| VASP | r2scan+rvv10 (spin) | 600 | Co1Cl2 | 20.544 | 8 | −28.60235 | 0.003 | 0.0051 |
| VASP | r2scan+rvv10 (spin) | 600 | Co1Cl2 | 20.480 | 8 | −28.60209 | 0.228 | 0.0023 |
| VASP | r2scan+rvv10 | 500 | Co1Cl2 | 20.480 | 10 | −27.00950 |  | 0.7703 |
| VASP | r2scan+rvv10 (spin) | 500 | Co1Cl2 | 20.480 | 10 | −28.55981 |  | 0.0020 |
| VASP | r2scan+rvv10 (spin) | 500 | Co2Cl4 | 20.480 | 13 | −57.09523 |  | 0.0159 |
| VASP | r2scan+rvv10 (spin) | 500 | Co2Cl4 | 20.480 | 8 | −57.12447 |  | 0.0072 |
| VASP | r2scan+rvv10 (spin) | 500 | Co1Cl2 | 20.480 | 16 | −28.55935 |  | 0.0022 |
| VASP | r2scan+rvv10 (spin) | 500 | Co2Cl4 | 20.480 | 21 | −57.09780 |  | 0.0147 |
| VASP | r2scan+rvv10 (spin) | 500 | Co1Cl2 | 20.480 | 20 | −28.55967 |  | 0.0020 |
| VASP | r2scan+rvv10 (spin) | 600 | Co2Cl4 | 20.480 | 21 | −57.20839 | 0.012 | 0.0032 |
| VASP | r2scan+rvv10 (spin) | 500 | Co1Cl2 | 23.249 | 35 | −28.51585 |  | 0.0248 |
| VASP | r2scan+rvv10 (spin) | 500 | Co2Cl4 | 23.249 | 46 | −57.00877 |  | 0.0077 |
| VASP | r2scan+rvv10 (spin) | 500 | Co7Ga3 | 11.506 | 18 | −131.32838 |  | 0.1388 |
| VASP | r2scan+rvv10 (spin) | 600 | Co7Ga3 | 11.457 | 26 | −131.65278 | −0.104 | 0.0127 |
| VASP | r2scan+rvv10 | 500 | Co7Ga3 | 11.457 | 58 | −128.10592 |  | 0.4923 |
| VASP | r2scan+rvv10 (spin) | 500 | Co7Ga3 | 11.457 | 58 | −131.40126 |  | 0.0236 |
| VASP | r2scan+rvv10 (spin) | 500 | Co7Ga3 | 11.457 | 58 | −131.40127 |  | 0.0246 |
| VASP | r2scan+rvv10 (spin) | 500 | Co7Ga3 | 11.457 | 58 | −131.40127 |  | 0.0228 |
| VASP | r2scan+rvv10 (spin) | 500 | Co7Ga3 | 11.457 | 58 | −130.35403 |  | 0.5984 |
| VASP | r2scan+rvv10 (spin) | 500 | Co7Ga3 | 11.457 | 58 | −131.40127 |  | 0.0232 |
| VASP | r2scan+rvv10 (spin) | 500 | Co7Ga3 | 11.457 | 58 | −131.40127 |  | 0.0245 |
| VASP | r2scan+rvv10 (spin) | 500 | Co14Ga6 | 11.457 | 36 | −262.02692 |  | 0.2322 |
| VASP | r2scan+rvv10 (spin) | 500 | Co7Ga3 | 11.457 | 72 | −131.39901 |  | 0.0310 |
| VASP | r2scan+rvv10 (spin) | 500 | Co14Ga6 | 11.457 | 33 | −261.73989 |  | 0.2821 |
| VASP | r2scan+rvv10 (spin) | 600 | Co7Ga3 | 11.457 | 119 | −131.64211 | −0.569 | 0.0388 |
| VASP | r2scan+rvv10 (spin) | 500 | Ca4Ga8Cl32 | 30.353 | 3 | −395.44648 |  | 0.0539 |
| VASP | r2scan+rvv10 | 600 | Ca4Ga8Cl32 | 28.474 | 3 | −395.79094 | −0.044 | 0.0028 |
| VASP | r2scan+rvv10 | 600 | Ca4Ga8Cl32 | 28.474 | 5 | −395.79573 | 0.026 | 0.0077 |
| VASP | r2scan+rvv10 (spin) | 500 | Ca8Ga4F28 | 13.322 | 6 | −365.58950 |  | 0.0827 |
| VASP | r2scan+rvv10 | 600 | Ca8Ga4F28 | 13.079 | 5 | −365.60674 | 0.004 | 0.0112 |
| VASP | r2scan+rvv10 | 600 | Ca8Ga4F28 | 13.079 | 16 | −365.60747 | 0.286 | 0.0109 |
| VASP | r2scan+rvv10 (spin) | 500 | Ga3Co5 | 11.701 | 18 | −103.57375 |  | 0.1785 |
| VASP | r2scan+rvv10 (spin) | 600 | Ga3Co5 | 11.481 | 24 | −103.78805 | −0.248 | 0.0093 |
| VASP | r2scan+rvv10 | 500 | Ga3Co5 | 11.481 | 54 | −102.09679 |  | 0.3824 |
| VASP | r2scan+rvv10 (spin) | 500 | Ga3Co5 | 11.481 | 54 | −103.62513 |  | 0.0090 |
| VASP | r2scan+rvv10 (spin) | 500 | Ga3Co5 | 11.481 | 54 | −102.73745 |  | 0.3474 |
| VASP | r2scan+rvv10 (spin) | 500 | Ga3Co5 | 11.481 | 54 | −103.62512 |  | 0.0077 |
| VASP | r2scan+rvv10 (spin) | 500 | Ga3Co5 | 11.481 | 54 | −103.62512 |  | 0.0075 |
| VASP | r2scan+rvv10 (spin) | 500 | Ga6Co10 | 11.481 | 44 | −206.75549 |  | 0.4422 |
| VASP | r2scan+rvv10 (spin) | 500 | Ga3Co5 | 11.481 | 58 | −103.63113 |  | 0.0140 |
| VASP | r2scan+rvv10 (spin) | 500 | Ga6Co10 | 11.481 | 36 | −206.54630 |  | 0.3909 |
| VASP | r2scan+rvv10 (spin) | 600 | Ga3Co5 | 11.481 | 96 | −103.79718 | −0.146 | 0.0213 |
| VASP | r2scan+rvv10 (spin) | 500 | F10Ga2Ca2 | 13.972 | 12 | −122.42383 |  | 0.0773 |
| VASP | r2scan+rvv10 | 600 | F10Ga2Ca2 | 13.834 | 8 | −122.39071 | −0.039 | 0.0058 |
| VASP | r2scan+rvv10 | 600 | F10Ga2Ca2 | 13.834 | 33 | −122.39083 | −0.039 | 0.0057 |
